# Phonons of TlPo in DFT: TlPPo3

Calculated with VASP (r²SCAN+rVV10) and phonopy.

## The displacements

| Run | Atom | Displacement (Å) | Energy above the undisplaced cell (meV) | Restoring force over displacement (eV/Å²) | Electronic steps |
| --- | --- | --- | --- | --- | --- |
| 1 | Tl 1 | 0.0149 −0.0134 −0.0001 | 0.22 | 1.329 | 9 |
| 2 | Tl 1 | 0.0149 0.0134 −0.0001 | 0.84 | 1.387 | 10 |
| 3 | Tl 1 | −0.0086 0.0000 0.0180 | 0.27 | 1.020 | 9 |
| 4 | Tl 3 | 0.0149 −0.0134 −0.0001 | 0.19 | 1.336 | 9 |
| 5 | Tl 3 | 0.0149 0.0134 −0.0001 | −0.40 | 1.383 | 9 |
| 6 | Tl 3 | −0.0086 0.0000 0.0180 | 0.22 | 0.970 | 9 |
| 7 | Tl 5 | 0.0149 −0.0134 −0.0001 | −0.26 | 1.439 | 10 |
| 8 | Tl 5 | 0.0149 0.0134 −0.0001 | 0.27 | 1.323 | 9 |
| 9 | Tl 5 | −0.0086 0.0000 0.0180 | 0.25 | 0.982 | 9 |
| 10 | Tl 7 | 0.0149 −0.0134 −0.0001 | 0.71 | 1.456 | 9 |
| 11 | Tl 7 | 0.0149 0.0134 −0.0001 | 0.18 | 1.361 | 10 |
| 12 | Tl 7 | −0.0086 0.0000 0.0180 | 0.30 | 1.006 | 9 |
| 13 | Po 17 | 0.0149 −0.0134 −0.0001 | 0.50 | 1.974 | 9 |
| 14 | Po 17 | 0.0149 0.0134 −0.0001 | 0.28 | 2.035 | 9 |
| 15 | Po 17 | −0.0086 0.0000 0.0180 | 1.14 | 5.409 | 9 |
| 16 | Po 21 | 0.0149 −0.0134 −0.0001 | 0.63 | 2.858 | 9 |
| 17 | Po 21 | 0.0149 0.0134 −0.0001 | 0.40 | 3.562 | 10 |
| 18 | Po 21 | −0.0086 0.0000 0.0180 | 0.92 | 4.363 | 9 |
| 19 | Po 25 | 0.0149 −0.0134 −0.0001 | 1.52 | 4.161 | 10 |
| 20 | Po 25 | 0.0149 0.0134 −0.0001 | 0.47 | 1.556 | 9 |
| 21 | Po 25 | −0.0086 0.0000 0.0180 | −0.15 | 1.109 | 9 |
| 22 | Po 29 | 0.0149 −0.0134 −0.0001 | 0.48 | 1.522 | 10 |
| 23 | Po 29 | 0.0149 0.0134 −0.0001 | 0.48 | 3.768 | 9 |
| 24 | Po 29 | −0.0086 0.0000 0.0180 | 0.23 | 1.151 | 9 |
| 25 | Tl 1 | −0.0149 0.0134 0.0001 | 0.33 | 1.413 | 10 |
| 26 | Tl 1 | −0.0149 −0.0134 0.0001 | −0.27 | 1.444 | 10 |
| 27 | Tl 1 | 0.0086 0.0000 −0.0180 | 0.13 | 0.966 | 10 |
| 28 | Tl 3 | −0.0149 0.0134 0.0001 | 0.33 | 1.279 | 9 |
| 29 | Tl 3 | −0.0149 −0.0134 0.0001 | 0.95 | 1.394 | 10 |
| 30 | Tl 3 | 0.0086 0.0000 −0.0180 | 0.17 | 0.973 | 9 |
| 31 | Tl 5 | −0.0149 0.0134 0.0001 | 0.84 | 1.450 | 9 |
| 32 | Tl 5 | −0.0149 −0.0134 0.0001 | 0.27 | 1.364 | 9 |
| 33 | Tl 5 | 0.0086 0.0000 −0.0180 | 0.15 | 0.988 | 9 |
| 34 | Tl 7 | −0.0149 0.0134 0.0001 | −0.13 | 1.472 | 9 |
| 35 | Tl 7 | −0.0149 −0.0134 0.0001 | 0.36 | 1.340 | 9 |
| 36 | Tl 7 | 0.0086 0.0000 −0.0180 | 0.10 | 0.990 | 10 |
| 37 | Po 17 | −0.0149 0.0134 0.0001 | 0.30 | 2.077 | 9 |
| 38 | Po 17 | −0.0149 −0.0134 0.0001 | 0.51 | 1.968 | 9 |
| 39 | Po 17 | 0.0086 0.0000 −0.0180 | 1.01 | 5.349 | 9 |
| 40 | Po 21 | −0.0149 0.0134 0.0001 | 0.50 | 2.823 | 10 |
| 41 | Po 21 | −0.0149 −0.0134 0.0001 | 1.02 | 3.651 | 9 |
| 42 | Po 21 | 0.0086 0.0000 −0.0180 | 0.81 | 4.321 | 10 |
| 43 | Po 25 | −0.0149 0.0134 0.0001 | 0.12 | 3.945 | 10 |
| 44 | Po 25 | −0.0149 −0.0134 0.0001 | 0.13 | 1.489 | 10 |
| 45 | Po 25 | 0.0086 0.0000 −0.0180 | 0.61 | 1.161 | 9 |
| 46 | Po 29 | −0.0149 0.0134 0.0001 | 0.12 | 1.479 | 9 |
| 47 | Po 29 | −0.0149 −0.0134 0.0001 | 1.08 | 4.061 | 10 |
| 48 | Po 29 | 0.0086 0.0000 −0.0180 | 0.21 | 1.061 | 9 |

## The run that the report quotes

```
DAV:   3    -0.178984477265E+04    0.11166E-01   -0.13012E-01 11448   0.206E+00    0.500E-01
DAV:   4    -0.178984833730E+04   -0.35646E-02   -0.17406E-02 12464   0.999E-01    0.205E-01
DAV:   5    -0.178984900347E+04   -0.66617E-03   -0.28371E-03 12656   0.412E-01    0.599E-02
DAV:   6    -0.178984905192E+04   -0.48453E-04   -0.18862E-04 12984   0.992E-02    0.200E-02
DAV:   7    -0.178984907035E+04   -0.18432E-04   -0.35736E-05 10992   0.444E-02    0.619E-03
DAV:   8    -0.178984907697E+04   -0.66186E-05   -0.39716E-06  7320   0.209E-02    0.228E-03
DAV:   9    -0.178984907736E+04   -0.39137E-06   -0.78290E-07  4936   0.771E-03
   1 F= -.17898491E+04 E0= -.17898295E+04  d E =-.391103E-01
```

```
  FREE ENERGIE OF THE ION-ELECTRON SYSTEM (eV)
  ---------------------------------------------------
  free  energy   TOTEN  =     -1789.84907736 eV

  energy  without entropy=    -1789.80996706  energy(sigma->0) =    -1789.82952221
 POSITION                                       TOTAL-FORCE (eV/Angst)
 -----------------------------------------------------------------------------------
     10.53187     -1.00531      1.56133        -0.011145     -0.019473     -0.009874
      7.77902     -1.00531      7.30268        -0.015323     -0.020947     -0.011592
      1.39381      1.00608      4.12284         0.020033      0.019187      0.009696
     -1.35904      1.00608      9.86419         0.023710      0.020322      0.011012
      6.87083      3.57497      3.29183         0.017272     -0.016602      0.006177
      4.11798      3.57497      9.03317         0.018301     -0.021378      0.006373
      5.06561     -3.56662      2.40144        -0.009317      0.015102     -0.010637
      2.31277     -3.56662      8.14279        -0.010816      0.019506     -0.011043
      9.15544      1.00531      4.43201        -0.017787      0.021600     -0.012800
      6.40259      1.00531     10.17335        -0.014173      0.020539     -0.011485
      3.68919      3.56662      5.27212        -0.011264     -0.022770     -0.011091
      0.93634      3.56662     11.01347        -0.010332     -0.018194     -0.011091
      8.24725     -3.57497      0.42115         0.017873      0.019950      0.006258
      5.49440     -3.57497      6.16250         0.019509      0.024123      0.006983
      2.77023     -1.00608      1.25217         0.022465     -0.019893      0.010710
      0.01739     -1.00608      6.99352         0.026823     -0.021215      0.012727
      5.27208     -6.60364      4.29227         0.045342      0.010163     -0.101675
      2.52788     -6.60364     10.01559        -0.010348      0.010598      0.018465
      6.65715      6.60364      1.40356        -0.013354     -0.009937      0.025994
      3.90430      6.60364      7.14491        -0.015015     -0.010768      0.029174
      4.59324     -0.00749      5.70874         0.008460      0.014080      0.001308
      1.84039     -0.00749     11.45008         0.008454      0.012964      0.001000
      5.96966      0.00749      2.83806         0.008496     -0.014029      0.001134
      3.21682      0.00749      8.57941         0.008471     -0.013050      0.001111
      3.98605      2.23622      1.83733        -0.032037      0.015919      0.008249
      1.23320      2.23622      7.57868        -0.031946      0.016032      0.008236
      2.60962     -2.23622      4.70800        -0.031102     -0.016392      0.008104
     -0.14323     -2.23622     10.44935        -0.030485     -0.018283      0.010503
      9.34811      2.23116      0.96572         0.004470      0.014790      0.001494
      6.59526      2.23116      6.70706         0.004110      0.014683      0.001606
      7.97169     -2.23116      3.83639         0.004950     -0.014138      0.001250
      5.21884     -2.23116      9.57774         0.005704     -0.012491      0.003724
 -----------------------------------------------------------------------------------
    total drift:                               -0.006388      0.000019      0.001288
```

## Frequencies at the wave vectors that the supercell holds, in THz

(0.500, 0.000, 0.000): 0.59 0.59 0.74 0.74 0.76 0.76 0.81 0.81 0.91 0.91 0.93 0.93 0.99 0.99 1.01 1.01 1.08 1.08 1.14 1.14 1.23 1.23 1.25 1.25 1.36 1.36 1.44 1.44 1.54 1.54 1.60 1.60 1.71 1.71 1.74 1.74 1.87 1.87 1.93 1.93 2.50 2.50 2.73 2.73 2.78 2.78 2.80 2.80
